# The study of a defect for F1-1: CsAlSnAs2

Its self-consistent runs, the preliminary ones and those for corrections included. Energies and band edges depend on the cutoff and k-points, and different programs and functionals share no zero. A gap that is reported also takes in k-points off these meshes
| Program | Functional | Cutoff (eV) | Cell | Å³/atom | k-points | Energy (eV) | Band edges on its mesh (eV) | Pressure (GPa) | Largest force (eV/Å) |
| --- | --- | --- | --- | --- | --- | --- | --- | --- | --- |
| Our DFT code | r2scan+rvv10 | 500 | Cs4Al4Sn4As8 | 30.432 | 9 | −87959.02618 | 6.9259 7.9231 | −0.066 | 0.0405 |
| Our DFT code | r2scan+rvv10 | 500 | Cs4Al4Sn4As8 | 30.378 | 14 | −87959.05332 | 6.9328 7.9698 | 0.004 | 0.0040 |
| Our DFT code | r2scan+rvv10 | 500 | Cs4Al4Sn4As8 | 30.378 | 20 | −87959.05334 | 6.9328 7.9698 | 0.004 | 0.0042 |
| Our DFT code | r2scan (the frozen core as stored) | 500 | Cs4Al4Sn4As8 | 30.378 | 9 | −87987.43513 | 6.9560 8.0264 | 0.638 | 0.0632 |
| Our DFT code | r2scan (the frozen core as stored) | 500 | Cs4Al4Sn4As8 | 30.378 | 20 | −87987.45555 | 6.9547 8.0252 | 0.634 | 0.0559 |
| Our DFT code | r2scan (the frozen core as stored) | 500 | Cs4Al4Sn4As8 | 30.378 | 20 | −87987.45555 | 6.9547 8.0252 |  |  |
| Our DFT code | hse06 (the frozen core as stored) | 500 | Cs4Al4Sn4As8 | 30.378 | 6 | −87835.63512 | 6.7907 8.1024 |  |  |
| Our DFT code | r2scan (the frozen core as stored) | 500 | Cs4Al4Sn4As8 | 30.378 | 17 | −87987.45492 | 6.9548 8.0253 | 0.633 | 0.0544 |
| VASP | r2scan | 330 | Cs4Al4Sn4As8 | 30.378 | 17 | −354.45939 |  | 0.570 | 0.0437 |
| VASP | r2scan+rvv10 | 330 | Cs4Al4Sn4As8 | 30.378 | 17 | −350.02706 |  | −0.009 | 0.0364 |
| Our DFT code | r2scan | 500 | Cs4Al4Sn4As8 | 30.378 | 9 | −87987.44643 | 6.9567 8.0293 | 0.672 | 0.0483 |
| Our DFT code | r2scan | 500 | Cs4Al4Sn4As8 | 30.378 | 20 | −87987.46680 | 6.9554 8.0282 | 0.667 | 0.0411 |
| Our DFT code | r2scan | 500 | Cs4Al4Sn4As8 | 30.378 | 9 | −87987.44643 | 6.9567 8.0293 |  |  |
| Our DFT code | r2scan | 500 | Cs4Al4Sn4As8 | 30.378 | 28 | −87987.46597 | 6.9554 8.2214 |  |  |
| VASP | r2scan+rvv10 | 330 | Al1 | 15.904 | 120 | −6.67099 |  | −0.525 | 0.0000 |
| VASP | r2scan+rvv10 | 330 | Ba1 | 65.100 | 47 | −26.19118 |  | −0.196 | 0.0000 |
| VASP | r2scan+rvv10 | 330 | Cs1 | 123.293 | 29 | −24.55962 |  | −0.113 | 0.0000 |
| VASP | r2scan+rvv10 | 330 | Sn2 | 35.394 | 35 | −48.66989 |  | −1.021 | 0.0000 |
| Our DFT code | r2scan+rvv10 (spin) | 500 | Al1As1 | 22.910 | 16 | −5404.52784 | 6.0404 7.8025 | −0.624 | 0.0000 |
| Our DFT code | r2scan+rvv10 | 500 | Al1As1 | 22.749 | 10 | −5404.50774 | 6.1248 8.0966 | −0.034 | 0.0000 |
| Our DFT code | r2scan+rvv10 | 500 | Al1As1 | 22.749 | 35 | −5404.53790 | 6.1131 7.9393 | −0.100 | 0.0000 |
| Our DFT code | r2scan+rvv10 (spin) | 500 | As4Sn4Cs4 | 37.895 | 12 | −66340.68254 |  | −0.453 | 0.2396 |
| Our DFT code | r2scan+rvv10 | 500 | As4Sn4Cs4 | 35.743 | 12 | −66340.82150 | 7.5965 8.1203 | −0.001 | 0.0039 |
| Our DFT code | r2scan+rvv10 | 500 | As4Sn4Cs4 | 35.743 | 30 | −66340.82463 | 7.5989 8.0073 | −0.004 | 0.0072 |
| Our DFT code | r2scan+rvv10 (spin) | 500 | Cs8Sn46 | 35.965 | 4 | −323167.71179 |  | 0.174 | 0.0849 |
| Our DFT code | r2scan+rvv10 | 500 | Cs8Sn46 | 36.154 | 4 | −323167.79873 |  | 0.000 | 0.0028 |
| Our DFT code | r2scan+rvv10 | 500 | Cs8Sn46 | 36.154 | 8 | −323167.80123 |  | 0.000 | 0.0148 |
| Our DFT code | r2scan+rvv10 (spin) | 500 | Ba18Al18As30 | 29.801 | 3 | −263011.96158 | 6.9898 8.6602 | −0.876 | 0.1197 |
| Our DFT code | r2scan+rvv10 | 500 | Ba18Al18As30 | 29.145 | 2 | −263012.09124 | 7.2639 8.8939 | 0.016 | 0.0236 |
| Our DFT code | r2scan+rvv10 | 500 | Ba18Al18As30 | 29.145 | 6 | −263012.11401 | 7.2357 8.8938 | 0.022 | 0.0309 |
| Our DFT code | r2scan+rvv10 (spin) | 500 | Cs4Sn12As12 | 33.159 | 6 | −153544.28434 | 6.8875 8.0572 | −0.701 | 0.1294 |
| Our DFT code | r2scan+rvv10 | 500 | Cs4Sn12As12 | 31.340 | 5 | −153544.58273 | 7.6555 8.8210 | −0.022 | 0.0392 |
| Our DFT code | r2scan+rvv10 | 500 | Cs4Sn12As12 | 31.340 | 18 | −153544.55502 | 7.7196 8.6711 | −0.018 | 0.0534 |

Its other runs
| Program | Run | Functional | Cutoff or basis | Atoms | k-mesh | Charge | Energy (eV) | Levels round the gap (eV) |
| --- | --- | --- | --- | --- | --- | --- | --- | --- |
| VASP | supercell | pbesol | 300 eV | 60 | one point |  | −259.64974 | 2.777 3.031 4.522 4.632 |
| VASP | supercell | pbesol | 300 eV | 60 | one point | +1 | −264.47028 | 2.849 3.030 4.443 4.500 |
| VASP | supercell | pbesol | 300 eV | 60 | one point | +1 | −265.41888 | 2.790 3.045 4.472 4.540 |
| VASP | supercell | pbesol | 300 eV | 60 | one point | +1 | −264.91629 | 2.794 2.982 4.376 4.502 |
| VASP | supercell | pbesol | 300 eV | 60 | one point | -1 | −256.92400 | 3.095 3.812 4.483 4.530 |
| VASP | supercell | pbesol | 300 eV | 60 | one point | -1 | −256.92848 | 3.096 3.769 4.479 4.528 |
| VASP | supercell | pbesol | 300 eV | 60 | one point | -1 | −256.92903 | 3.096 3.765 4.479 4.526 |
| VASP | supercell | pbesol | 300 eV | 60 | one point | -1 | −256.77254 | 3.034 3.816 4.467 4.542 |
| VASP | supercell | pbesol | 300 eV | 60 | one point | -1 | −256.92697 | 3.095 3.772 4.481 4.529 |
| VASP | supercell | pbesol | 300 eV | 60 | one point |  | −261.01465 | 3.040 4.326 4.505 4.556; 2.790 3.055 4.417 4.543 |
| VASP | supercell | pbesol | 300 eV | 60 | one point |  | −261.01478 | 3.042 4.260 4.508 4.559; 2.793 3.059 4.383 4.540 |
| VASP | supercell | pbesol | 300 eV | 60 | one point |  | −261.01541 | 3.038 4.316 4.505 4.560; 2.788 3.054 4.410 4.543 |
| VASP | supercell | r2scan+rvv10 | 330 eV | 60 | one point |  | −1051.18792 | 3.223 3.452 5.232 5.337 |
| VASP | supercell | r2scan+rvv10 | 330 eV | 60 | one point | +1 | −1058.00961 | 3.220 3.473 5.208 5.270 |
| VASP | supercell | r2scan+rvv10 | 330 eV | 60 | one point | -1 | −1048.15269 | 3.535 4.388 5.213 5.264 |
| VASP | supercell | pbesol | 300 eV | 60 | one point |  | −259.64834 | 2.775 3.032 4.522 4.626 |
